# A search for spin spirals for S267: BaEuZnBr6

Its self-consistent runs, the preliminary ones and those for corrections included. Energies and band edges depend on the cutoff and k-points, and different programs and functionals share no zero. A gap that is reported also takes in k-points off these meshes
| Program | Functional | Cutoff (eV) | Cell | Å³/atom | k-points | Energy (eV) | Band edges on its mesh (eV) | Pressure (GPa) | Largest force (eV/Å) |
| --- | --- | --- | --- | --- | --- | --- | --- | --- | --- |
| Our DFT code | r2scan+rvv10 (spin) | 500 | Ba2Eu2Zn2Br12 | 32.794 | 31 | −69661.83823 | 6.1214 7.3133 | −0.032 | 0.0224 |
| Our DFT code | r2scan+rvv10 (spin) | 500 | Ba4Eu4Zn4Br24 | 32.794 | 19 | −139323.67810 | 6.1214 7.3169 | −0.033 | 0.0223 |
| Our DFT code | r2scan+rvv10 (spin) | 500 | Ba4Eu4Zn4Br24 | 32.794 | 19 | −139323.67851 | 6.1257 7.3156 | −0.034 | 0.0206 |
| Our DFT code | r2scan+rvv10 (spin) | 500 | Ba4Eu4Zn4Br24 | 32.794 | 16 | −139323.67826 | 6.1220 7.3148 | −0.034 | 0.0224 |
| Our DFT code | r2scan+rvv10 (spin) | 500 | Ba4Eu4Zn4Br24 | 32.794 | 16 | −139323.67851 | 6.1250 7.3150 | −0.034 | 0.0205 |
| Our DFT code | r2scan+rvv10 (spin) | 500 | Ba4Eu4Zn4Br24 | 32.794 | 16 | −139323.67797 | 6.1223 7.3149 | −0.034 | 0.0223 |
| Our DFT code | r2scan+rvv10 (spin) | 500 | Ba4Eu4Zn4Br24 | 32.794 | 16 | −139323.67888 | 6.1245 7.3161 | −0.034 | 0.0205 |
| Our DFT code | r2scan+rvv10 (spin) | 500 | Ba4Eu4Zn4Br24 | 32.794 | 19 | −139323.67844 | 6.1254 7.2895 | −0.034 | 0.0224 |
| Our DFT code | r2scan+rvv10 (spin) | 500 | Ba4Eu4Zn4Br24 | 32.794 | 18 | −139323.67649 | 6.1212 7.3160 | −0.032 | 0.0224 |
| Our DFT code | r2scan+rvv10 (spin) | 500 | Ba4Eu4Zn4Br24 | 32.794 | 16 | −139323.67854 | 6.1249 7.3154 | −0.034 | 0.0205 |
| Our DFT code | r2scan+rvv10 (spin) | 500 | Ba4Eu4Zn4Br24 | 32.794 | 19 | −139323.67810 | 6.1216 7.3168 | −0.033 | 0.0223 |
| Our DFT code | r2scan+rvv10 (spin) | 500 | Ba2Eu2Zn2Br12 | 32.794 | 31 | −69661.84034 | 6.1266 7.2660 | −0.035 | 0.0204 |
| Our DFT code | r2scan+rvv10 (spin) | 500 | Ba4Eu4Zn4Br24 | 32.794 | 19 | −139323.68070 | 6.1267 7.2660 | −0.035 | 0.0204 |
| Our DFT code | r2scan+rvv10 (spin) | 500 | Ba4Eu4Zn4Br24 | 32.794 | 16 | −139323.68067 | 6.1271 7.2660 | −0.035 | 0.0204 |
| Our DFT code | r2scan+rvv10 (spin) | 500 | Ba4Eu4Zn4Br24 | 32.794 | 16 | −139323.68071 | 6.1266 7.2660 | −0.035 | 0.0204 |
| Our DFT code | r2scan+rvv10 (spin) | 500 | Ba4Eu4Zn4Br24 | 32.794 | 16 | −139323.68071 | 6.1268 7.2660 | −0.035 | 0.0204 |
| Our DFT code | r2scan+rvv10 (spin) | 500 | Ba4Eu4Zn4Br24 | 32.794 | 18 | −139323.68072 | 6.1270 7.2660 | −0.035 | 0.0204 |
| Our DFT code | r2scan+rvv10 (spin) | 500 | Ba4Eu4Zn4Br24 | 32.794 | 16 | −139323.68070 | 6.1272 7.2660 | −0.035 | 0.0204 |
| Our DFT code | r2scan+rvv10 (spin) | 500 | Ba4Eu4Zn4Br24 | 32.794 | 19 | −139323.68071 | 6.1272 7.2660 | −0.035 | 0.0204 |
